# Phonons of FrCl in DFT: FrMnCl3

Calculated with VASP (r²SCAN+rVV10) and phonopy.

## The displacements

| Run | Atom | Displacement (Å) | Energy above the undisplaced cell (meV) | Restoring force over displacement (eV/Å²) | Electronic steps |
| --- | --- | --- | --- | --- | --- |
| 1 | Cl 1 | 0.0141 0.0100 0.0100 | 0.32 | 1.649 | 9 |
| 2 | Fr 17 | 0.0141 0.0100 0.0100 | 0.41 | 1.863 | 7 |
| 3 | Cl 1 | −0.0141 −0.0100 −0.0100 | 0.36 | 1.646 | 8 |
| 4 | Fr 17 | −0.0141 −0.0100 −0.0100 | 0.36 | 1.869 | 9 |

## The run that the report quotes

```
DAV:   3    -0.115417437169E+04   -0.35517E-02   -0.17623E-02   512   0.305E-01    0.954E-01
DAV:   4    -0.115417523106E+04   -0.85937E-03   -0.42549E-03   400   0.180E-01    0.109E-01
DAV:   5    -0.115417536834E+04   -0.13728E-03   -0.48645E-04   472   0.447E-02    0.532E-02
DAV:   6    -0.115417542089E+04   -0.52545E-04   -0.50833E-05   464   0.198E-02    0.873E-03
DAV:   7    -0.115417541925E+04    0.16396E-05   -0.24692E-06   272   0.403E-03    0.440E-03
DAV:   8    -0.115417542093E+04   -0.16851E-05   -0.15772E-06   240   0.436E-03    0.118E-03
DAV:   9    -0.115417542097E+04   -0.34943E-07   -0.35303E-07   232   0.165E-03
   1 F= -.11541754E+04 E0= -.11541754E+04  d E =-.294661E-19
```

```
  FREE ENERGIE OF THE ION-ELECTRON SYSTEM (eV)
  ---------------------------------------------------
  free  energy   TOTEN  =     -1154.17542097 eV

  energy  without entropy=    -1154.17542097  energy(sigma->0) =    -1154.17542097
 POSITION                                       TOTAL-FORCE (eV/Angst)
 -----------------------------------------------------------------------------------
      8.35515     -5.91020     -2.95987        -0.003289     -0.000852     -0.001482
      4.17757      0.00000      2.95434        -0.001198     -0.000847      0.001569
      8.35515      0.00000      2.95434        -0.000054      0.000568      0.001746
     12.53272      0.00000      2.95434         0.000868      0.000578      0.003016
      8.35515     -2.95510     -0.00277        -0.001134     -0.000856      0.001565
     12.53272     -2.95510     -0.00277        -0.003116     -0.003627      0.001595
      8.35515      2.95510      5.91145         0.000863      0.000618      0.003053
      4.17757     -2.95510     -0.00277        -0.000081     -0.000651      0.003017
     16.71029     -2.95510      5.91145        -0.003371     -0.003964      0.001563
     12.53272     -8.86530     -0.00277        -0.001196     -0.000797      0.001552
      8.35515     -2.95510      5.91145        -0.000052     -0.000689      0.003013
     12.53272     -2.95510      5.91145         0.000836      0.000584      0.002998
      8.35515     -5.91020      2.95434        -0.001124     -0.000819      0.001614
     12.53272     -5.91020      2.95434        -0.003150     -0.000809     -0.001237
     16.71029     -5.91020      2.95434         0.000816      0.000653      0.003014
     12.53272      0.00000      8.86855        -0.000071      0.000616      0.001717
     10.42980     -5.92020     -0.01037         0.026470      0.018742      0.016162
     14.62151     -5.91020     -0.00037        -0.006474      0.001072     -0.001322
     10.44393      0.00000      5.91385        -0.000663     -0.000451     -0.002902
     14.62151      0.00000      5.91385        -0.006595      0.001125     -0.001297
     10.44393     -2.95510      2.95674         0.001518     -0.004505     -0.006975
     14.62151     -2.95510      2.95674        -0.002455     -0.001726     -0.004105
     18.79908     -2.95510      2.95674         0.001583     -0.004634     -0.007089
      6.26636     -2.95510      2.95674         0.000529      0.000384     -0.002023
     18.79908     -2.95510      8.87095         0.001624      0.001132     -0.001349
     14.62151     -8.86530      2.95674        -0.000998      0.001537     -0.002944
     18.79908     -8.86530      2.95674         0.001545      0.001057     -0.001291
     14.62151     -2.95510      8.87095        -0.000962     -0.000549     -0.000790
     10.44393     -5.91020      5.91385         0.000747      0.000373     -0.004096
     14.62151     -5.91020      5.91385        -0.001114     -0.000764     -0.003147
     18.79908     -5.91020      5.91385         0.000736     -0.001733     -0.002000
     22.97665     -5.91020      5.91385        -0.001036     -0.000764     -0.003146
 -----------------------------------------------------------------------------------
    total drift:                                0.000542      0.000491      0.000985
```

## Frequencies at the wave vectors that the supercell holds, in THz

(0.000, 0.500, 0.500): 0.84 1.45 1.46 2.60 3.47 3.48

(0.500, 0.000, 0.500): 0.84 1.46 1.46 2.60 3.48 3.48

(0.000, 0.500, 0.000): 1.00 1.01 2.01 3.00 3.00 4.54

(0.500, 0.000, 0.000): 1.01 1.01 2.00 3.00 3.00 4.54

(0.250, 0.250, −0.250): 1.22 1.22 1.58 3.29 3.30 3.74

(−0.250, −0.250, −0.250): 1.22 1.22 1.57 3.30 3.30 3.73

(0.500, 0.500, 0.500): 1.56 1.56 1.56 3.74 3.75 3.75

Further known sources of error: the mesh of k-points or wave vectors.
